# Phonons of ZnBr2 in DFT: BaEuZnBr6

Calculated with VASP (r²SCAN+rVV10) and phonopy.

## The displacements

| Run | Atom | Displacement (Å) | Energy above the undisplaced cell (meV) | Restoring force over displacement (eV/Å²) | Electronic steps |
| --- | --- | --- | --- | --- | --- |
| 1 | Zn 1 | −0.0097 −0.0097 −0.0145 | 1.32 | 6.691 | 13 |
| 2 | Br 17 | −0.0097 −0.0097 −0.0145 | 0.70 | 5.466 | 12 |
| 3 | Br 17 | 0.0097 0.0097 0.0145 | 1.44 | 5.229 | 12 |
| 4 | Zn 1 | 0.0097 0.0097 0.0145 | 1.32 | 6.692 | 12 |

## The run that the report quotes

```
DAV:   6    -0.602266091053E+03   -0.40125E-03   -0.94166E-03   696   0.173E+00    0.648E-02
DAV:   7    -0.602266050010E+03    0.41042E-04   -0.20113E-03   664   0.739E-01    0.278E-02
DAV:   8    -0.602265995189E+03    0.54821E-04   -0.45665E-04   800   0.253E-01    0.128E-02
DAV:   9    -0.602265953809E+03    0.41381E-04   -0.13073E-04   656   0.201E-01    0.731E-03
DAV:  10    -0.602265942128E+03    0.11681E-04   -0.25591E-05   528   0.851E-02    0.284E-03
DAV:  11    -0.602265935624E+03    0.65044E-05   -0.49792E-06   432   0.446E-02    0.169E-03
DAV:  12    -0.602265935500E+03    0.12402E-06   -0.36244E-06   416   0.298E-02
   1 F= -.60226594E+03 E0= -.60226594E+03  d E =-.101466E-18
```

```
  FREE ENERGIE OF THE ION-ELECTRON SYSTEM (eV)
  ---------------------------------------------------
  free  energy   TOTEN  =      -602.26593550 eV

  energy  without entropy=     -602.26593550  energy(sigma->0) =     -602.26593550
 POSITION                                       TOTAL-FORCE (eV/Angst)
 -----------------------------------------------------------------------------------
     -7.67590     -7.67590    -11.43998        -0.062658     -0.055483     -0.105239
    -11.52845      0.00000      0.00000         0.014589     -0.000594     -0.013129
     -7.68563      0.00000      0.00000         0.001856      0.001862     -0.004502
     -3.84282      0.00000      0.00000         0.001922     -0.000573     -0.004643
     -7.68563     -3.84282      0.00000        -0.000616      0.001927     -0.004686
     -3.84282     -3.84282      0.00000         0.003412      0.003385     -0.000494
     -7.68563      3.84282      0.00000        -0.000601      0.014486     -0.013092
     -3.84282      3.84282      0.00000        -0.001797     -0.001808     -0.000481
     -5.76422     -5.76422     -5.72724         0.000416     -0.000630      0.001892
     -9.60704      1.92141     -5.72724         0.001072      0.001059      0.001209
     -5.76422      1.92141     -5.72724         0.000310      0.000807      0.000903
     -1.92141      1.92141     -5.72724        -0.001865     -0.001857      0.001180
     -5.76422     -1.92141     -5.72724         0.000590      0.000576      0.000541
     -1.92141     -1.92141     -5.72724        -0.000616      0.000371      0.001848
     -5.76422      5.76422     -5.72724        -0.000825     -0.000852      0.002561
     -9.60704     -1.92141     -5.72724         0.000811      0.000332      0.000834
    -13.44986      0.00000     -9.98357         0.054084      0.000396      0.038352
     -9.60704     -0.00000     -9.98357        -0.005244     -0.000326     -0.017294
     -5.76422      0.00000     -9.98357         0.000486     -0.000294     -0.017865
     -1.92141      0.00000     -9.98357        -0.002509      0.000639     -0.009840
     -5.76422     -3.84282     -9.98357        -0.000634     -0.001082     -0.017554
     -9.60704      3.84282     -9.98357        -0.003266     -0.001563     -0.016826
     -5.76422      3.84282     -9.98357         0.003194     -0.000376     -0.016185
     -9.60704     -3.84282     -9.98357         0.000535      0.000166     -0.018187
     -7.68563     -5.76422     -7.19816         0.000427      0.000394      0.017509
    -11.52845      1.92141     -7.19816        -0.000609      0.000069      0.017505
     -7.68563      1.92141     -7.19816        -0.000480     -0.000169      0.018278
     -3.84282      1.92141     -7.19816         0.000325      0.000139      0.018336
     -7.68563     -1.92141     -7.19816        -0.000399     -0.000188      0.018295
     -3.84282     -1.92141     -7.19816        -0.000521     -0.000238      0.018187
     -7.68563      5.76422     -7.19816         0.000515     -0.000195      0.017357
    -11.52845     -1.92141     -7.19816         0.000099     -0.000160      0.017232
     -7.68563     -5.76422     -1.47092         0.000752     -0.003619      0.028691
    -11.52845      1.92141     -1.47092        -0.001601     -0.003208      0.020812
     -7.68563      1.92141     -1.47092        -0.000257     -0.005285      0.020179
     -3.84282      1.92141     -1.47092         0.000115      0.000585      0.019485
     -7.68563     -1.92141     -1.47092        -0.000278      0.000465      0.019717
     -3.84282     -1.92141     -1.47092        -0.001090     -0.000700      0.020073
     -7.68563      5.76422     -1.47092         0.000956      0.049296      0.072564
    -11.52845     -1.92141     -1.47092        -0.000339      0.003102      0.021413
    -13.44986      0.00000     -4.25633        -0.000196      0.000732     -0.019537
     -9.60704     -0.00000     -4.25633        -0.000133     -0.000409     -0.019030
     -5.76422      0.00000     -4.25633        -0.000206     -0.000503     -0.019014
     -1.92141      0.00000     -4.25633         0.000393      0.000796     -0.019763
     -5.76422     -3.84282     -4.25633        -0.000210     -0.000253     -0.019051
     -9.60704      3.84282     -4.25633         0.000050     -0.000955     -0.019765
     -5.76422      3.84282     -4.25633        -0.000120     -0.000417     -0.019748
     -9.60704     -3.84282     -4.25633         0.000161      0.000155     -0.019028
 -----------------------------------------------------------------------------------
    total drift:                                0.001510      0.001975      0.001682
```

## Frequencies at the wave vectors that the supercell holds, in THz

(0.500, 0.000, 0.000): 1.07 1.07 1.26 1.26 1.51 1.51 2.06 2.06 3.21 3.21 5.20 5.20 5.64 5.64 6.45 6.45 6.82 6.82

(−0.250, −0.250, 0.000): 1.12 1.25 1.72 1.81 1.92 2.02 2.40 2.53 2.73 2.75 4.85 4.89 6.05 6.07 6.42 6.46 6.66 6.75

(0.500, 0.500, 0.000): 1.93 1.93 2.21 2.21 2.60 2.60 2.63 2.63 2.86 2.86 5.60 5.60 6.21 6.21 6.30 6.30 6.38 6.38

Further known sources of error: the mesh of k-points or wave vectors.
